# Thermal expansion and heat capacity: HfMo3F22, polymorph S1

The nominal charges in HfMo3F22 are Hf +4, Mo +6 and F -1.

The phonons here are calculated in the learned interatomic potential that was used for the structure search.

## Polymorph S1

The structure (P-1, 52 atoms) was taken from DFT and relaxed again in the learned potential, since phonons need a structure at rest in the forces that are used. Its volume went from 13.539 to 14.006 Å³ per atom, a change of 3.5%, and the furthest that an atom moved within the cell was 0.055 Å. The conventional cell is then a = 5.074, b = 8.849 and c = 17.131 Å, with α = 91.1°, β = 98.5° and γ = 106.4°.

The force constants come from moving each of the 52 atoms of the primitive cell by ±0.02 Å along three axes, in a supercell of 2912 atoms whose shortest repeat is 36.9 Å. On a mesh of 12×8×4 wave vectors, which avoids Γ, the frequencies reach 24.09 THz and average 9.49 THz. As interpolated, the lowest is imaginary, at 0.87i THz, and the 0.16% of the modes that are imaginary or under 0.1 THz are left out of every sum.



The harmonic modes give the following.

| T (K) | Heat capacity at a fixed cell (J/(K mol of atoms)) | Vibrational entropy (J/(K mol of atoms)) |
| --- | --- | --- |
| 50 | 6.54 | 4.74 |
| 100 | 11.26 | 10.84 |
| 150 | 14.35 | 16.03 |
| 200 | 16.60 | 20.48 |
| 250 | 18.33 | 24.38 |
| 300 | 19.66 | 27.85 |
| 350 | 20.67 | 30.96 |
| 400 | 21.45 | 33.77 |
| 450 | 22.04 | 36.33 |
| 500 | 22.50 | 38.68 |
| 600 | 23.15 | 42.84 |
| 700 | 23.58 | 46.45 |
| 800 | 23.87 | 49.61 |
| 900 | 24.07 | 52.44 |
| 1000 | 24.22 | 54.98 |

As a test, six supercells were drawn from the harmonic phonons' own distribution of displacements, with zero-point motion. This is the rms force that the harmonic constants miss in them, as a share of the whole, at the first of 100, 300 and 600 K where it passes 40%. The test's supercell is smaller than the phonons', and has harmonic constants of its own. A large share need not shift an element's mean frequency much.

| T (K) | All atoms of S1 | F | Mo | Hf |
| --- | --- | --- | --- | --- |
| 300 | 45% | 52% | 32% | 35% |

Polymorph S1's thermal expansion couldn't be calculated. To first order, warming to 300 K would strain it by 2.3% in the mean and 2.6% along one direction, and that theory is used only up to 1.7% and 3%. On the 12×8×4 mesh that gives the expansion, which can miss softer modes between its points, its lowest interpolated branch reaches 0.87i THz, and so soft a branch can make the strains from warming far too large. With the force constants interpolated between the supercell's own wave vectors, S1 has imaginary modes down to 0.88i THz, which are left out of any sum that meets them. At q = (−1/21, 3/7, 8/21) in the conventional cell's reciprocal axes, interpolation gives 0.88i THz, and a supercell that holds that wave vector gives 0.63 THz. So that mode is an artefact of the interpolation. False softness tends to overstate the atoms' thermal motion, and makes other values that hang on the lowest modes less sure. In S1 45% of the rms force at 300 K isn't harmonic, so its values at that temperature and above are rough. No separate long-range electric term is added to the phonons, so the splitting of longitudinal from transverse optical modes is missing at Γ and rough near it. Values above room temperature assume that the phase survives.
